# Powder patterns and thermal motion: Na3Hg2HN6O19, polymorph S35

DFT here is VASP in r²SCAN+rVV10.

The nominal charges in Na3Hg2HN6O19 are Na +1, Hg +2, H +1, N +5 and O -2.

Conventional cell of polymorph S35 in DFT, without thermal expansion
| Space group | a (Å) | b | c | α (°) | β | γ |
| --- | --- | --- | --- | --- | --- | --- |
| P1 | 7.989 | 8.072 | 11.725 | 91.0 | 90.5 | 91.5 |

Its highest X-ray peaks from 2θ = 3.1° to 70°, simulated for a wavelength of 1.5406 Å and lines 0.12° wide, each given by the reflection that adds the most at its top, and how far the learned potential's own cell would shift that
| h k l | d (Å) | 2θ (°) | Peak's height (highest = 100) | Shift in 2θ (°) |
| --- | --- | --- | --- | --- |
| 1 0 0 | 7.986 | 11.07 | 43 | −0.02 |
| 1 0 1 | 6.574 | 13.46 | 100 | −0.02 |
| 1 −1 1 | 5.177 | 17.11 | 50 | −0.10 |
| 0 1 2 | 4.702 | 18.86 | 50 | −0.16 |
| 0 2 −1 | 3.835 | 23.17 | 39 | −0.20 |
| 2 1 1 | 3.376 | 26.38 | 36 | −0.05 |

Mean square displacements in S35 at 300 K, in the learned potential (Å²)
| H | N | O | Na | Hg |
| --- | --- | --- | --- | --- |
| 0.0627 | 0.0270 | 0.0408 | 0.0365 | 0.0245 |

Limits and warnings
Texture, absorption, anomalous scattering and diffuse scattering are left out.
No thermal expansion could be calculated for S35, so its cell is the static one, and a warm sample's lines would shift.
Neutrons are strongly absorbed by natural Hg, and that absorption is left out.
With the force constants interpolated between the supercell's own wave vectors, S35 has imaginary modes down to 0.19i THz, which are left out of any sum that meets them. At q = (−1/18, 1/18, 1/9) in the conventional cell's reciprocal axes, interpolation gives 0.19i THz, and a supercell that holds that wave vector gives 0.19 THz. So that mode is an artefact of the interpolation.
In S35 48% of the rms force at 300 K isn't harmonic, so its values at that temperature and above are rough.
For H in S35 61% of the rms force isn't harmonic at 100 K, so that element's motion is rough from there.
No separate long-range electric term is added to the phonons, so the splitting of longitudinal from transverse optical modes is missing at Γ and rough near it.
Ordinary hydrogen gives neutrons a large incoherent background, and the deuteride's strengths would differ.
